# Phonons of Sn2OF2 in DFT: Mg5Sn4O2F14

Calculated with VASP (r²SCAN+rVV10) and phonopy.

## The displacements

| Run | Atom | Displacement (Å) | Energy above the undisplaced cell (meV) | Restoring force over displacement (eV/Å²) | Electronic steps |
| --- | --- | --- | --- | --- | --- |
| 1 | O 1 | −0.0152 0.0130 0.0000 | 2.31 | 11.037 | 13 |
| 2 | O 1 | −0.0125 −0.0000 −0.0156 | 4.46 | 20.022 | 18 |
| 3 | F 17 | −0.0152 0.0130 0.0000 | 0.47 | 2.046 | 13 |
| 4 | F 17 | 0.0152 0.0130 −0.0000 | 1.70 | 5.606 | 15 |
| 5 | F 17 | −0.0125 −0.0000 −0.0156 | −0.03 | 1.330 | 15 |
| 6 | Sn 49 | −0.0152 0.0130 0.0000 | 2.24 | 10.954 | 10 |
| 7 | Sn 49 | −0.0125 −0.0000 −0.0156 | 1.83 | 8.573 | 13 |
| 8 | Sn 65 | −0.0152 0.0130 0.0000 | 2.13 | 11.746 | 16 |
| 9 | Sn 65 | −0.0125 −0.0000 −0.0156 | 1.86 | 13.245 | 12 |
| 10 | O 1 | 0.0152 −0.0130 −0.0000 | 2.40 | 11.472 | 12 |
| 11 | O 1 | 0.0125 0.0000 0.0156 | 3.45 | 19.391 | 14 |
| 12 | F 17 | 0.0152 −0.0130 −0.0000 | 0.58 | 2.098 | 13 |
| 13 | F 17 | −0.0152 −0.0130 0.0000 | 0.67 | 5.248 | 16 |
| 14 | F 17 | 0.0125 0.0000 0.0156 | 0.78 | 1.327 | 15 |
| 15 | Sn 49 | 0.0152 −0.0130 −0.0000 | 2.59 | 11.552 | 14 |
| 16 | Sn 65 | 0.0152 −0.0130 −0.0000 | 2.88 | 12.287 | 13 |
| 17 | Sn 65 | 0.0125 0.0000 0.0156 | 3.79 | 14.611 | 11 |
| 18 | Sn 49 | 0.0125 0.0000 0.0156 | 1.80 | 8.570 | 14 |

## The run that the report quotes

```
DAV:  12    -0.112308263658E+04   -0.93051E-05   -0.24959E-06   672   0.237E-02    0.165E-03
DAV:  13    -0.112308265804E+04   -0.21463E-04   -0.19726E-06   648   0.238E-02    0.125E-03
DAV:  14    -0.112308266724E+04   -0.91943E-05   -0.16346E-06   648   0.174E-02    0.833E-04
DAV:  15    -0.112308266414E+04    0.30936E-05   -0.15497E-06   648   0.164E-02    0.895E-04
DAV:  16    -0.112308266667E+04   -0.25214E-05   -0.13169E-06   624   0.145E-02    0.527E-04
DAV:  17    -0.112308266924E+04   -0.25776E-05   -0.14226E-06   624   0.114E-02    0.840E-04
DAV:  18    -0.112308266900E+04    0.24427E-06   -0.12170E-06   624   0.117E-02
   1 F= -.11230827E+04 E0= -.11230827E+04  d E =-.738161E-24
```

```
  FREE ENERGIE OF THE ION-ELECTRON SYSTEM (eV)
  ---------------------------------------------------
  free  energy   TOTEN  =     -1123.08266900 eV

  energy  without entropy=    -1123.08266900  energy(sigma->0) =    -1123.08266900
 POSITION                                       TOTAL-FORCE (eV/Angst)
 -----------------------------------------------------------------------------------
      4.38225      7.87588     -5.98648         0.268263      0.000000      0.328128
      3.75402      7.87588     -0.99273        -0.000894     -0.000000      0.028552
     -0.21831     11.81381     -5.96872        -0.001617      0.001744      0.030988
     -0.85902     11.81381     -0.99060        -0.005257     -0.006758      0.026920
     -0.21831      3.93794     -5.96872        -0.001617     -0.001744      0.030988
     -0.85902      3.93794     -0.99060        -0.005257      0.006758      0.026920
     -4.83135      7.87588     -5.96659         0.000089     -0.000000      0.031763
     -5.47206      7.87588     -0.98847        -0.000610     -0.000000      0.028307
    -11.69868      7.87588     -8.95926         0.004393     -0.000000     -0.029532
    -12.33939      7.87588     -3.98114        -0.052286     -0.000000     -0.085200
     -7.08564      3.93794     -8.96139         0.001424      0.002064     -0.030496
     -7.72635      3.93794     -3.98327         0.001291      0.002181     -0.030083
     -7.08564     11.81381     -8.96139         0.001424     -0.002064     -0.030496
     -7.72635     11.81381     -3.98327         0.001291     -0.002181     -0.030083
     -2.47260      7.87588     -8.96352        -0.005068     -0.000000     -0.036206
     -3.11331      7.87588     -3.98540        -0.000564     -0.000000     -0.031555
    -11.37370      6.44208     -6.44020        -0.024574     -0.017836     -0.005409
     -2.78833     14.31796     -1.46633        -0.017929     -0.017053     -0.014236
     -6.76066      2.50415     -6.44233        -0.018160     -0.012411     -0.007691
      1.82471     10.38002     -1.46846        -0.017236     -0.019899     -0.011249
     -6.76066     10.38002     -6.44233        -0.019271     -0.020958     -0.009618
     -7.40137     10.38002     -1.46420        -0.014554     -0.017360     -0.013304
     -2.14762      6.44208     -6.44445        -0.022420     -0.023376     -0.008036
     -2.78833      6.44208     -1.46633        -0.016610     -0.020156     -0.012337
     -5.15633      1.43379     -8.48566         0.026566      0.035573     -0.004420
      3.42904      9.30967     -3.51179         0.024899      0.016796      0.004694
     -9.76937      5.37173     -8.48353         0.017865      0.020051      0.011337
     -1.18400     13.24761     -3.50966         0.015584      0.020655      0.009309
     -0.54329      5.37173     -8.48779         0.015893      0.016898      0.011934
     -1.18400      5.37173     -3.50966         0.015807      0.018064      0.012048
     -5.15633      9.30967     -8.48566         0.018421      0.019310      0.010195
     -5.79704      9.30967     -3.50754         0.018352      0.019917      0.010224
    -11.37370      9.30967     -6.44020        -0.024574      0.017836     -0.005409
     -2.78833      1.43379     -1.46633        -0.017929      0.017053     -0.014236
     -6.76066      5.37173     -6.44233        -0.019271      0.020958     -0.009618
     -7.40137      5.37173     -1.46420        -0.014554      0.017360     -0.013304
     -6.76066     13.24761     -6.44233        -0.018160      0.012411     -0.007691
      1.82471      5.37173     -1.46846        -0.017236      0.019899     -0.011249
     -2.14762      9.30967     -6.44445        -0.022420      0.023376     -0.008036
     -2.78833      9.30967     -1.46633        -0.016610      0.020156     -0.012337
     -5.15633     14.31796     -8.48566         0.026566     -0.035573     -0.004420
      3.42904      6.44208     -3.51179         0.024899     -0.016796      0.004694
     -0.54329     10.38002     -8.48779         0.015893     -0.016898      0.011934
     -1.18400     10.38002     -3.50966         0.015807     -0.018064      0.012048
     -9.76937     10.38002     -8.48353         0.017865     -0.020051      0.011337
     -1.18400      2.50415     -3.50966         0.015584     -0.020655      0.009309
     -5.15633      6.44208     -8.48566         0.018421     -0.019310      0.010195
     -5.79704      6.44208     -3.50754         0.018352     -0.019917      0.010224
     -4.61304      9.51829      0.00213        -0.008390      0.014569      0.005555
     -3.97233      1.64241     -4.97599        -0.041773     -0.031567     -0.049138
      0.00000      5.58035      0.00000        -0.000522      0.013921      0.000176
     -8.58537      5.58035     -4.97387         0.002713      0.014183     -0.001132
      0.00000     13.45623      0.00000         0.001472      0.023742      0.002767
      0.64071      5.58035     -4.97812         0.002456      0.019095     -0.003848
      4.61304      9.51829     -0.00213         0.000120      0.014384      0.003168
     -3.97233      9.51829     -4.97599         0.001201      0.014293     -0.000679
     -4.61304      6.23346      0.00213        -0.008390     -0.014569      0.005555
     -3.97233     14.10934     -4.97599        -0.041773      0.031567     -0.049138
     -0.00000      2.29553     -0.00000         0.001472     -0.023742      0.002767
      0.64071     10.17140     -4.97812         0.002456     -0.019095     -0.003848
      0.00000     10.17140     -0.00000        -0.000522     -0.013921      0.000176
     -8.58537     10.17140     -4.97387         0.002713     -0.014183     -0.001132
      4.61304      6.23346     -0.00213         0.000120     -0.014384      0.003168
     -3.97233      6.23346     -4.97599         0.001201     -0.014293     -0.000679
      2.90573      7.87588     -7.39662        -0.171968     -0.000000     -0.162848
      2.26502      7.87588     -2.41850        -0.031780     -0.000000     -0.031110
     -1.70731     11.81381     -7.39450        -0.022942     -0.003941     -0.037280
     -2.34802     11.81381     -2.41637        -0.021125     -0.003870     -0.030906
     -1.70731      3.93794     -7.39450        -0.022942      0.003941     -0.037280
     -2.34802      3.93794     -2.41637        -0.021125      0.003870     -0.030906
     -6.32035      7.87588     -7.39237        -0.026354     -0.000000     -0.035159
     -6.96106      7.87588     -2.41425        -0.025608     -0.000000     -0.031652
    -10.20968      7.87588     -7.53349         0.028359     -0.000000      0.028242
    -10.85039      7.87588     -2.55537         0.040315     -0.000000      0.048404
     -5.59664      3.93794     -7.53562         0.022297     -0.007812      0.033203
     -6.23735      3.93794     -2.55749         0.022759      0.003835      0.036733
     -5.59664     11.81381     -7.53562         0.022297      0.007812      0.033203
     -6.23735     11.81381     -2.55749         0.022759     -0.003835      0.036733
     -0.98360      7.87588     -7.53774         0.033709     -0.000000      0.035816
     -1.62431      7.87588     -2.55962         0.026523     -0.000000      0.035272
 -----------------------------------------------------------------------------------
    total drift:                               -0.000571      0.000000     -0.000401
```

## Frequencies at the wave vectors that the supercell holds, in THz

(0.500, 0.500, 0.500): 0.76 1.01 1.32 1.82 1.85 2.30 2.57 3.40 3.47 3.49 3.70 3.76 4.11 4.11 4.16 4.23 5.42 5.99 6.28 7.01 7.11 8.65 8.86 9.42 10.10 10.88 13.06 15.11 16.18 19.13

(0.000, 0.500, 0.500): 0.83 1.37 1.58 1.81 2.33 2.52 2.74 2.76 3.24 3.27 3.55 3.86 4.00 4.14 4.21 5.54 5.74 5.90 6.27 6.95 7.49 7.94 8.37 8.83 10.70 12.02 12.94 15.11 16.22 20.14

(−0.250, 0.000, 0.500): 1.09 1.35 1.46 1.84 2.23 2.52 2.86 2.99 3.31 3.47 3.67 3.84 3.93 4.16 4.63 5.19 5.49 5.89 6.01 6.81 7.36 8.44 8.54 9.66 10.17 11.28 12.96 15.44 16.39 19.46

(0.500, 0.000, 0.000): 1.34 1.35 2.11 2.21 2.24 2.88 3.18 3.19 3.33 3.40 3.40 3.49 3.84 4.33 4.98 5.28 5.37 5.79 6.40 6.75 6.97 7.68 8.69 9.32 10.56 11.85 12.96 14.69 16.80 19.67

Further known sources of error: the electrons' incomplete convergence.
